# The study of a defect for F1-1: KRbV3AgO9

Its self-consistent runs, the preliminary ones and those for corrections included. Energies and band edges depend on the cutoff and k-points, and different programs and functionals share no zero. A gap that is reported also takes in k-points off these meshes
| Program | Functional | Cutoff (eV) | Cell | Å³/atom | k-points | Energy (eV) | Band edges on its mesh (eV) | Pressure (GPa) | Largest force (eV/Å) |
| --- | --- | --- | --- | --- | --- | --- | --- | --- | --- |
| Our DFT code | r2scan+rvv10 | 500 | Rb4K4Ag4V12O36 | 15.633 | 6 | −105180.61372 | 5.2575 7.4076 | −0.054 | 0.0848 |
| Our DFT code | r2scan+rvv10 | 500 | Rb4K4Ag4V12O36 | 15.626 | 6 | −105180.61521 | 5.2517 7.4112 | −0.005 | 0.0039 |
| Our DFT code | r2scan+rvv10 | 500 | Rb4K4Ag4V12O36 | 15.626 | 17 | −105180.61514 | 5.2568 7.4112 | −0.005 | 0.0039 |
| Our DFT code | r2scan (the frozen core as stored) | 500 | Rb4K4Ag4V12O36 | 15.626 | 6 | −105216.85592 | 5.2610 7.4266 | 0.925 | 0.0625 |
| Our DFT code | r2scan (the frozen core as stored) | 500 | Rb4K4Ag4V12O36 | 15.626 | 17 | −105216.85585 | 5.2662 7.4266 | 0.925 | 0.0625 |
| Our DFT code | r2scan (the frozen core as stored) | 500 | Rb4K4Ag4V12O36 | 15.626 | 17 | −105216.85585 | 5.2662 7.4266 |  |  |
| Our DFT code | hse06 (the frozen core as stored) | 500 | Rb4K4Ag4V12O36 | 15.626 | 4 | −104999.70957 | 4.5416 7.8998 |  |  |
| Our DFT code | r2scan (the frozen core as stored) | 500 | Rb4K4Ag4V12O36 | 15.626 | 10 | −105216.85579 | 5.2646 7.4266 | 0.925 | 0.0625 |
| VASP | r2scan | 420 | Rb4K4Ag4V12O36 | 15.626 | 10 | −685.85038 |  | 1.157 | 0.6519 |
| VASP | r2scan+rvv10 | 420 | Rb4K4Ag4V12O36 | 15.626 | 10 | −671.27288 |  | 0.235 | 0.7070 |
| Our DFT code | r2scan | 500 | Rb4K4Ag4V12O36 | 15.626 | 6 | −105216.84298 | 5.2636 7.4302 | 0.957 | 0.0567 |
| Our DFT code | r2scan | 500 | Rb4K4Ag4V12O36 | 15.626 | 17 | −105216.84290 | 5.2687 7.4302 | 0.957 | 0.0567 |
| Our DFT code | r2scan | 500 | Rb4K4Ag4V12O36 | 15.626 | 6 | −105216.84298 | 5.2636 7.4302 |  |  |
| Our DFT code | r2scan | 500 | Rb4K4Ag4V12O36 | 15.626 | 8 | −105216.84288 | 5.2664 7.4302 |  |  |
| VASP | r2scan+rvv10 | 420 | Ag1 | 17.278 | 104 | −21.03347 |  | −1.804 | 0.0000 |
| VASP | r2scan+rvv10 | 420 | K1 | 76.265 | 35 | −5.71510 |  | −0.081 | 0.0000 |
| VASP | r2scan+rvv10 | 420 | Rb1 | 94.471 | 35 | −13.64191 |  | −0.075 | 0.0000 |
| VASP | r2scan+rvv10 | 420 | V1 | 13.261 | 145 | −13.81436 |  | −1.153 | 0.0000 |
| Our DFT code | r2scan+rvv10 (spin) | 500 | V2Ag6O8 | 14.434 | 18 | −55991.30253 | 9.7070 10.9367 | −2.205 | 0.3332 |
| Our DFT code | r2scan+rvv10 | 500 | V2Ag6O8 | 14.081 | 12 | −55991.34962 | 10.1111 11.2966 | −0.004 | 0.0151 |
| Our DFT code | r2scan+rvv10 | 500 | V2Ag6O8 | 14.081 | 57 | −55991.34993 | 10.1793 11.2966 | −0.004 | 0.0151 |
| Our DFT code | r2scan+rvv10 (spin) | 500 | K4V4O12 | 15.663 | 12 | −24671.15565 | 3.3060 6.6565 | −2.642 | 0.6328 |
| Our DFT code | r2scan+rvv10 | 500 | K4V4O12 | 15.190 | 10 | −24671.22317 | 3.6174 7.0194 | 0.008 | 0.0097 |
| Our DFT code | r2scan+rvv10 | 500 | K4V4O12 | 15.190 | 36 | −24671.22325 | 3.6103 7.0194 | 0.008 | 0.0096 |
| Our DFT code | r2scan+rvv10 (spin) | 500 | Rb3V5O14 | 15.825 | 11 | −32386.58844 | 3.5078 5.9239 | −2.803 | 0.8711 |
| Our DFT code | r2scan+rvv10 | 500 | Rb3V5O14 | 15.208 | 8 | −32386.67887 | 3.9516 6.3799 | −0.008 | 0.0083 |
| Our DFT code | r2scan+rvv10 | 500 | Rb3V5O14 | 15.208 | 26 | −32386.67882 | 3.9342 6.3799 | −0.008 | 0.0083 |
| Our DFT code | r2scan+rvv10 (spin) | 500 | K2V4Ag2O12 | 14.978 | 14 | −36785.31048 | 5.5932 7.7176 | −2.520 | 0.5556 |
| Our DFT code | r2scan+rvv10 | 500 | K2V4Ag2O12 | 14.665 | 10 | −36785.37112 | 5.8486 8.0276 | −0.004 | 0.0298 |
| Our DFT code | r2scan+rvv10 | 500 | K2V4Ag2O12 | 14.665 | 47 | −36785.37115 | 5.8486 8.0226 | −0.004 | 0.0297 |
| Our DFT code | r2scan+rvv10 (spin) | 500 | O16Rb12V4 | 20.239 | 8 | −60109.50848 | 3.9468 8.2708 | −2.035 | 0.5516 |
| Our DFT code | r2scan+rvv10 | 500 | O16Rb12V4 | 19.081 | 8 | −60109.75335 | 4.4209 8.8642 | −0.027 | 0.0198 |
| Our DFT code | r2scan+rvv10 | 500 | O16Rb12V4 | 19.081 | 8 | −60109.75335 | 4.4209 8.8642 | −0.027 | 0.0197 |
| Our DFT code | r2scan+rvv10 | 500 | O16Rb12V4 | 19.081 | 20 | −60109.75341 | 4.4209 8.8641 | −0.028 | 0.0197 |
| Our DFT code | r2scan+rvv10 (spin) | 500 | Rb2O4 | 19.135 | 24 | −8821.39424 | 4.5396 4.6785 | −0.020 | 0.1431 |
| Our DFT code | r2scan+rvv10 (spin) | 500 | Rb2O4 | 19.093 | 24 | −8821.43513 | 4.5167 4.6739 | −0.149 | 0.0019 |
| Our DFT code | r2scan+rvv10 | 420 | Rb2O4 | 19.093 | 28 | −8820.62740 |  | −1.007 | 0.0241 |
| Our DFT code | r2scan+rvv10 (spin) | 420 | Rb2O4 | 19.093 | 28 | −8821.40967 | 4.5185 4.7065 | −0.152 | 0.0067 |
| Our DFT code | r2scan+rvv10 (spin) | 420 | Rb2O4 | 19.093 | 35 | −8821.37712 | 4.2846 4.7292 | −0.019 | 0.0199 |
| Our DFT code | r2scan+rvv10 (spin) | 420 | Rb4O8 | 19.093 | 16 | −17642.79286 | 4.3168 4.8039 | −0.086 | 0.0086 |
| Our DFT code | r2scan+rvv10 (spin) | 420 | Rb2O4 | 19.093 | 32 | −8821.40953 | 4.5175 4.6717 | −0.153 | 0.0066 |
| Our DFT code | r2scan+rvv10 (spin) | 420 | Rb4O8 | 19.093 | 20 | −17642.79157 | 4.3865 4.9212 | −0.080 | 0.0113 |
| Our DFT code | r2scan+rvv10 (spin) | 420 | Rb2O4 | 19.093 | 30 | −8821.40964 | 4.5173 4.7374 | −0.151 | 0.0066 |
| Our DFT code | r2scan+rvv10 (spin) | 420 | Rb4O8 | 19.093 | 18 | −17642.78741 | 4.3482 4.8160 | −0.087 | 0.0220 |
| Our DFT code | r2scan+rvv10 (spin) | 420 | Rb2O4 | 19.093 | 30 | −8821.40972 | 4.5175 4.7096 | −0.153 | 0.0066 |
| Our DFT code | r2scan+rvv10 (spin) | 500 | Rb2O4 | 19.093 | 72 | −8821.43522 | 4.5168 4.6942 | −0.150 | 0.0018 |
| Our DFT code | r2scan+rvv10 (spin) | 500 | Rb4V2O7 | 19.302 | 13 | −22930.37973 | 3.5835 7.3905 | −1.832 | 0.4244 |
| Our DFT code | r2scan+rvv10 | 500 | Rb4V2O7 | 18.710 | 9 | −22930.42344 | 3.8494 7.7673 | 0.010 | 0.0200 |
| Our DFT code | r2scan+rvv10 | 500 | Rb4V2O7 | 18.710 | 55 | −22930.42341 | 3.8494 7.7673 | 0.010 | 0.0200 |
| Our DFT code | r2scan+rvv10 (spin) | 500 | Rb4V4O12 | 17.173 | 12 | −31610.20113 | 3.2662 6.6436 | −2.431 | 0.6396 |
| Our DFT code | r2scan+rvv10 | 500 | Rb4V4O12 | 16.638 | 8 | −31610.27150 | 3.5368 7.0403 | −0.004 | 0.0099 |
| Our DFT code | r2scan+rvv10 | 500 | Rb4V4O12 | 16.638 | 33 | −31610.27164 | 3.5706 7.0209 | −0.004 | 0.0098 |
